# A molecule's splitting by DFT for S1: In2Ni3Si3

Its self-consistent runs, the preliminary ones and those for corrections included. Energies and band edges depend on the program, functional, cutoff and k-points. A gap that is reported also takes in k-points off these meshes. This build of our DFT code has its own zero of energy, so its totals and levels can't be compared with an earlier build's, and its gaps can differ too
| Program | Functional | Cutoff (eV) | Cell | Å³/atom | k-points | Energy (eV) | Band edges on its mesh (eV) | Pressure (GPa) | Largest force (eV/Å) |
| --- | --- | --- | --- | --- | --- | --- | --- | --- | --- |
| Our DFT code | r2scan | 500 | Ni12In8Si12 | 15.059 | 13 | −199.43604 |  | 1.187 | 0.0711 |
| Our DFT code | r2scan | 500 | Ni12In8Si12 | 15.239 | 42 | −199.52791 |  | 0.008 | 0.0046 |
| Our DFT code | r2scan | 500 | Ni12In8Si12 | 15.239 | 98 | −199.52497 |  | 0.017 | 0.0293 |
| Our DFT code | r2scan | 500 | In8Si12Ni12 | 22.100 | 42 | −198.60377 |  | −0.560 | 0.2409 |
| Our DFT code | r2scan | 500 | In8Si12Ni12 | 22.100 | 42 | −198.61094 |  | −0.567 | 0.2412 |
| Our DFT code | r2scan | 500 | C1O2 | 650.000 | 1 | −25.18333 | −9.4314 −0.4196 | 0.000 | 0.0030 |
| Our DFT code | r2scan | 500 | In16Si24Ni24C1O2 | 21.110 | 13 | −421.05208 |  | −0.378 | 0.2744 |
| Our DFT code | r2scan | 500 | In16Si24Ni24 | 22.100 | 13 | −397.26842 |  | −0.545 | 0.2334 |
| Our DFT code | r2scan | 500 | In16Si24Ni24C1O2 | 21.110 | 13 | −421.00416 |  | −0.245 | 0.2629 |
| Our DFT code | r2scan | 500 | In16Si24Ni24 | 22.100 | 13 | −397.24904 |  | −0.538 | 0.2331 |
| Our DFT code | r2scan | 500 | In16Si24Ni24C1O2 | 21.110 | 13 | −420.47944 |  | −0.515 | 0.3497 |
| Our DFT code | r2scan | 500 | In16Si24Ni24C1O2 | 21.110 | 13 | −420.64238 |  | −0.337 | 0.3683 |
| Our DFT code | r2scan | 500 | In16Si24Ni24C1O2 | 21.110 | 13 | −420.72522 |  | −0.392 | 0.2524 |
| Our DFT code | r2scan | 500 | In16Si24Ni24C1O2 | 21.110 | 13 | −421.04987 |  | −0.151 | 0.2771 |
| Our DFT code | r2scan | 500 | In16Si24Ni24C1O2 | 21.110 | 13 | −421.06504 |  | −0.088 | 0.4760 |
| Our DFT code | r2scan | 500 | In16Si24Ni24C1O2 | 21.110 | 13 | −421.06805 |  | −0.047 | 0.2600 |
| Our DFT code | r2scan | 500 | In16Si24Ni24C1O2 | 21.110 | 13 | −421.06904 |  | −0.066 | 0.2675 |
| Our DFT code | r2scan | 500 | In16Si24Ni24C1O2 | 21.110 | 13 | −421.09697 |  | 0.019 | 0.6031 |
| Our DFT code | r2scan | 500 | In16Si24Ni24C1O2 | 21.110 | 13 | −421.07808 |  | −0.402 | 0.2401 |
| Our DFT code | r2scan | 500 | In16Si24Ni24C1O2 | 21.110 | 13 | −421.08668 |  | −0.437 | 0.2417 |
| Our DFT code | r2scan | 500 | In16Si24Ni24C1O2 | 21.110 | 13 | −421.08972 |  | −0.455 | 0.2300 |
| Our DFT code | r2scan | 500 | In16Si24Ni24C1O2 | 21.110 | 13 | −421.13012 |  | −0.406 | 0.4348 |
| Our DFT code | r2scan | 500 | In16Si24Ni24C1O2 | 21.110 | 13 | −422.51903 |  | −0.581 | 0.4331 |
| Our DFT code | r2scan | 500 | In16Si24Ni24C1O2 | 21.110 | 13 | −422.51750 |  | −0.595 | 0.2336 |
| Our DFT code | r2scan | 500 | In16Si24Ni24C1O2 | 21.110 | 13 | −422.50428 |  | −0.570 | 0.2511 |
| Our DFT code | r2scan | 500 | In16Si24Ni24C1O2 | 21.110 | 13 | −422.49158 |  | −0.558 | 0.2637 |
| Our DFT code | r2scan | 500 | In16Si24Ni24C1O2 | 21.110 | 13 | −422.48880 |  | −0.563 | 0.5121 |
| Our DFT code | r2scan | 500 | In16Si24Ni24C1O2 | 21.110 | 13 | −422.48022 |  | −0.544 | 0.4645 |
| Our DFT code | r2scan | 500 | In16Si24Ni24C1O2 | 21.110 | 13 | −422.46686 |  | −0.516 | 0.4361 |
| Our DFT code | r2scan | 500 | In16Si24Ni24C1O2 | 21.110 | 13 | −422.41777 |  | −0.468 | 0.5987 |
| Our DFT code | r2scan | 500 | In16Si24Ni24C1O2 | 21.110 | 13 | −422.30591 |  | −0.385 | 0.5115 |
| Our DFT code | r2scan | 500 | In16Si24Ni24C1O2 | 21.110 | 13 | −422.10755 |  | −0.302 | 0.5482 |
| Our DFT code | r2scan | 500 | In16Si24Ni24C1O2 | 21.110 | 13 | −421.83725 |  | −0.194 | 0.7856 |
| Our DFT code | r2scan | 500 | In16Si24Ni24C1O2 | 21.110 | 13 | −421.53959 |  | −0.480 | 0.4447 |
| Our DFT code | r2scan | 500 | In16Si24Ni24C1O2 | 21.110 | 13 | −421.58611 |  | −0.400 | 0.3240 |
| Our DFT code | r2scan | 500 | In16Si24Ni24C1O2 | 21.110 | 13 | −421.56702 |  | −0.424 | 0.4557 |
| Our DFT code | r2scan | 500 | In16Si24Ni24C1O2 | 21.110 | 13 | −422.48126 |  | −0.578 | 0.4764 |
| Our DFT code | r2scan | 500 | In16Si24Ni24C1O2 | 21.110 | 13 | −422.48437 |  | −0.576 | 0.4701 |
| Our DFT code | r2scan | 500 | In16Si24Ni24C1O2 | 21.110 | 13 | −422.52761 |  | −0.590 | 0.2594 |
| Our DFT code | r2scan | 500 | In16Si24Ni24C1O2 | 21.110 | 13 | −422.51745 |  | −0.586 | 0.2339 |
| Our DFT code | r2scan | 500 | In16Si24Ni24C1O2 | 21.110 | 13 | −422.51448 |  | −0.572 | 0.2349 |
| Our DFT code | r2scan | 500 | In16Si24Ni24C1O2 | 21.110 | 13 | −422.56894 |  | −0.633 | 0.2341 |
| Our DFT code | r2scan | 500 | In16Si24Ni24C1O2 | 21.110 | 13 | −422.57065 |  | −0.636 | 0.2343 |
| Our DFT code | r2scan | 500 | In16Si24Ni24C1O2 | 21.110 | 13 | −421.66512 |  | −0.501 | 0.2294 |
| Our DFT code | r2scan | 500 | In16Si24Ni24C1O2 | 21.110 | 25 | −421.06571 |  | −0.453 | 0.2526 |
| Our DFT code | r2scan | 500 | In16Si24Ni24 | 22.100 | 25 | −397.25129 |  | −0.550 | 0.2559 |
| Our DFT code | r2scan | 500 | In16Si24Ni24 | 22.100 | 13 | −397.30451 |  | −0.637 | 0.2344 |
| Our DFT code | r2scan | 500 | In16Si24Ni24 | 22.100 | 25 | −397.25680 |  | −0.641 | 0.2568 |
| Our DFT code | r2scan | 500 | In16Si24Ni24C1O2 | 21.110 | 25 | −422.52519 |  | −0.639 | 0.2567 |
| Our DFT code | r2scan | 500 | In16Si24Ni24 | 22.100 | 13 | −397.30358 |  | −0.635 | 0.2345 |
| Our DFT code | r2scan | 500 | In16Si24Ni24 | 22.100 | 25 | −397.25910 |  | −0.639 | 0.2569 |
| Our DFT code | r2scan | 500 | In16Si24Ni24C1O2 | 21.110 | 25 | −421.62581 |  | −0.493 | 0.2507 |
